# Self-consistent phonons for VBr3: Be2VBr8

Its self-consistent runs, the preliminary ones and those for corrections included. Energies and band edges depend on the cutoff and k-points, and different programs and functionals share no zero. A gap that is reported also takes in k-points off these meshes
| Program | Functional | Cutoff (eV) | Cell | Å³/atom | k-points | Energy (eV) | Band edges on its mesh (eV) | Pressure (GPa) | Largest force (eV/Å) |
| --- | --- | --- | --- | --- | --- | --- | --- | --- | --- |
| Our DFT code | r2scan+rvv10 (spin) | 500 | V2Br6 | 26.832 | 10 | −22590.80386 |  | −0.129 | 0.0045 |
| Our DFT code | r2scan+rvv10 (spin) | 500 | V2Br6 | 26.708 | 18 | −22590.80423 | 4.3647 4.7713 | −0.000 | 0.0021 |
| Our DFT code | r2scan+rvv10 (spin) | 500 | V2Br6 | 26.708 | 36 | −22590.80425 |  | −0.000 | 0.0021 |
| Our DFT code | r2scan+rvv10 (spin) | 500 | V2Br6 | 26.708 | 48 | −22590.79913 | 4.4544 4.8771 | −0.002 | 0.2217 |
| Our DFT code | r2scan+rvv10 (spin) | 500 | V8Br24 | 27.055 | 12 | −90361.68437 | 4.2667 4.6850 | −0.005 | 1.9830 |
| Our DFT code | r2scan+rvv10 (spin) | 500 | V8Br24 | 27.055 | 12 | −90361.76633 |  | −0.801 | 1.0813 |
| Our DFT code | r2scan+rvv10 (spin) | 500 | V8Br24 | 27.055 | 12 | −90362.12871 | 4.2813 4.7029 | 0.038 | 1.0660 |
| Our DFT code | r2scan+rvv10 (spin) | 500 | V8Br24 | 27.055 | 12 | −90361.91460 | 4.2676 4.7287 | −0.258 | 1.4570 |
| Our DFT code | r2scan+rvv10 (spin) | 500 | V8Br24 | 27.055 | 12 | −90362.09102 | 4.2248 4.7032 | −0.671 | 1.2476 |
| Our DFT code | r2scan+rvv10 (spin) | 500 | V8Br24 | 27.055 | 12 | −90362.05295 |  | −0.295 | 1.7877 |
| Our DFT code | r2scan+rvv10 (spin) | 500 | V8Br24 | 27.055 | 12 | −90361.93031 | 4.2337 4.7030 | −0.138 | 1.7151 |
| Our DFT code | r2scan+rvv10 (spin) | 500 | V8Br24 | 27.055 | 12 | −90361.69225 | 4.2453 4.6616 | −0.440 | 1.6550 |
| Our DFT code | r2scan+rvv10 (spin) | 500 | V8Br24 | 27.055 | 12 | −90361.80124 | 4.2291 4.6531 | −0.061 | 1.9760 |
| Our DFT code | r2scan+rvv10 (spin) | 500 | V8Br24 | 27.055 | 12 | −90361.73052 |  | 0.487 | 2.0428 |
| Our DFT code | r2scan+rvv10 (spin) | 500 | V8Br24 | 27.055 | 12 | −90361.66823 | 4.2149 4.6926 | −0.806 | 1.5531 |
